# Powder patterns and thermal motion: K3AgSe2O6, polymorph S377

DFT here is VASP in r²SCAN+rVV10.

The nominal charges in K3AgSe2O6 are K +1, Ag +1, Se +4 and O -2.

Conventional cell of polymorph S377 in DFT, without thermal expansion
| Space group | a (Å) | b | c | α (°) | β | γ |
| --- | --- | --- | --- | --- | --- | --- |
| P1 | 5.827 | 6.893 | 10.396 | 90.5 | 93.1 | 91.0 |

Its highest X-ray peaks from 2θ = 3.1° to 70°, simulated for a wavelength of 1.5406 Å and lines 0.12° wide, each given by the reflection that adds the most at its top, and how far the learned potential's own cell would shift that
| h k l | d (Å) | 2θ (°) | Peak's height (highest = 100) | Shift in 2θ (°) |
| --- | --- | --- | --- | --- |
| 0 1 0 | 6.892 | 12.83 | 24 | −0.09 |
| 0 1 2 | 4.129 | 21.51 | 28 | −0.19 |
| 1 0 −3 | 3.047 | 29.28 | 36 | −0.08 |
| 2 0 0 | 2.909 | 30.71 | 65 | −0.08 |
| 1 2 −1 | 2.858 | 31.27 | 100 | −0.31 |
| −2 2 2 | 2.086 | 43.35 | 23 | 0.02 |

Limits and warnings
Texture, absorption, anomalous scattering and diffuse scattering are left out.
No thermal factors or expansion could be calculated for S377, since too many of its interpolated phonons in the learned potential are imaginary.
